# Thermodynamic integration for S1: PoPtO3

Its self-consistent runs, the preliminary ones and those for corrections included. Energies and band edges depend on the cutoff and k-points, and different programs and functionals share no zero
| Program | Functional | Cutoff (eV) | Cell | Å³/atom | k-points | Energy (eV) | Pressure (GPa) | Largest force (eV/Å) |
| --- | --- | --- | --- | --- | --- | --- | --- | --- |
| VASP | r2scan+rvv10 | 600 | Pt4Po4O12 | 14.373 | 12 | −525.78073 | 0.019 | 0.0092 |
| VASP | r2scan+rvv10 | 600 | Pt8Po8O24 | 15.819 | 5 | −1026.82967 | 0.259 | 4.5722 |
| VASP | r2scan+rvv10 | 600 | Pt8Po8O24 | 15.740 | 5 | −1039.65526 | −5.252 | 4.7557 |
| VASP | r2scan+rvv10 | 600 | Pt8Po8O24 | 20.434 | 5 | −1007.46796 | −2.077 | 5.8299 |
| VASP | r2scan+rvv10 | 600 | Pt8Po8O24 | 14.482 | 6 | −1049.63824 | −1.124 | 2.6475 |
| VASP | r2scan+rvv10 | 600 | Pt8Po8O24 | 26.488 | 5 | −1002.97734 | −2.649 | 6.3043 |
| VASP | r2scan+rvv10 | 600 | Pt8Po8O24 | 20.117 | 5 | −1014.42769 | −6.019 | 9.0689 |
| VASP | r2scan+rvv10 | 600 | Pt8Po8O24 | 15.316 | 5 | −1039.62573 | −2.822 | 5.6038 |
| VASP | r2scan+rvv10 | 600 | Pt8Po8O24 | 14.793 | 6 | −1044.45832 | −1.333 | 3.8502 |
| VASP | r2scan+rvv10 | 600 | Pt8Po8O24 | 19.301 | 5 | −1018.58112 | −1.983 | 5.7617 |
| VASP | r2scan+rvv10 | 600 | Pt8Po8O24 | 15.692 | 5 | −1043.66556 | −5.449 | 5.6374 |
| VASP | r2scan+rvv10 | 600 | Pt8Po8O24 | 14.485 | 5 | −1047.84238 | 0.924 | 4.2109 |
| VASP | r2scan+rvv10 | 600 | Pt8Po8O24 | 14.395 | 6 | −1047.18653 | 1.115 | 3.5947 |
| VASP | r2scan+rvv10 | 600 | Pt8Po8O24 | 18.001 | 5 | −1017.15386 | −3.621 | 6.6293 |
